# Excerpts of the magnetic runs: V2Fe5Te2S8 (part 3 of 4)

These runs are our DFT code's, and start from VASP's structure. Unless another functional is named they are based on r²SCAN, with a Hubbard U where the polymorph has one.

The nominal charges in V2Fe5Te2S8 are V +5, Fe +2, Te -2 and S -2.

The routes to the ground state at that U, polymorph S613. Each is named for its start, which the run is free to leave. The fillings tried have the nominal charge's count of electrons, or one within an electron of it. Where none of them beat the state that the search began with, an element's lowest filling is that state's
route                          E (eV)         gap (eV)  moments (μB)
lowest of all                  -98997.1154    0.0       S |m| 0.00 to 0.12 V -1.82,-1.87,+2.30,-1.85 Fe |m| 3.43 to 3.55
each element's lowest filling  -98996.5081    0.0       S |m| 0.06 to 0.20 V +1.95,+1.90,+2.34,+1.90 Fe |m| 3.48 to 3.61
Our code's search              -98997.1154    0.0       S |m| 0.00 to 0.12 V -1.82,-1.87,+2.30,-1.85 Fe |m| 3.43 to 3.55
U-ramping                      not converged            none

Unlike fillings after relaxation of the cell and atoms in r²SCAN+U+D4, polymorph S613. The spin orders are calculated on filling 1
state      atoms  volume (Å³ an atom)  space group  E (eV)        gap (eV)  moments (μB)
filling 1  34     19.65                P1           -99004.463    0.0       S |m| 0.02 to 0.15 V +1.99,+1.95,+2.47,+1.94 Fe |m| 3.61 to 3.64
filling 2  34     19.623               P1           -99004.41942  0.0       S |m| 0.03 to 0.15 V +1.99,+1.95,+2.48,+1.94 Fe |m| 3.61 to 3.65
filling 3  34     18.7                 P1           -98996.69105  0.0       S |m| 0.02 to 0.15 V +1.93,+1.94,+2.45,+1.92 Fe |m| 2.02 to 3.57

The same in HSE06+D4, polymorph S613
state      E (eV)        gap (eV)  moments (μB)
filling 1  -98847.11202  0.0       S |m| 0.00 to 0.19 V +1.84,+1.82,+2.30,+1.82 Fe |m| 1.99 to 3.60 Te +0.06,+0.10,-0.00,-0.01
filling 2  -98850.15738  0.0       S |m| 0.06 to 0.20 V +1.83,+1.82,+2.31,+1.82 Fe |m| 3.59 to 3.63
filling 3  -98842.93932  0.0       V +1.78,+1.83,+2.28,+1.84 Fe |m| 0.03 to 3.52

The primitive cell to which the supercells and wavevectors below refer, and its spins, polymorph S613
a =   3.6282  -0.0151   0.0298  (Å; length 3.628)
b =  -0.0109   6.2549   0.1202  (Å; length 6.256)
c =   0.9655   1.6965  29.4808  (Å; length 29.545)
element  fractional position   moment (μB)
V        0.0171 0.2991 0.8043  +1.99
V        0.6863 0.3490 0.1878  +1.95
V        0.5166 0.7951 0.8032  +2.48
V        0.1871 0.8537 0.1881  +1.94
Fe       0.0400 0.3322 0.6991  +3.61
Fe       0.6618 0.3105 0.2940  +3.61
Fe       0.0565 0.3667 0.5981  +3.62
Fe       0.1249 0.4388 0.3942  +3.64
Fe       0.0782 0.4042 0.4964  +3.63
Fe       0.5375 0.8301 0.6997  +3.62
Fe       0.1632 0.8117 0.2936  +3.61
Fe       0.5534 0.8650 0.5980  +3.63
Fe       0.6264 0.9393 0.3951  +3.64
Fe       0.5831 0.9033 0.4962  +3.64


The order that is called the lowest from here on, polymorph S613
uuuudduuddduud in 100/010/001

Heisenberg fit, E = −Σ J s·s′ over pairs of unit spins within 12.0 Å, polymorph S613: 38 orders, rms energy 330.915 meV, rms miss of an order that is left out 189.848 meV
pair   distance (Å)  pairs a cell  J (meV)         error (meV)
Fe–Fe  2.97–3.01     6             not determined
Fe–Fe  3.59–3.65     36            -1.396          1.744
Fe–Fe  4.63–4.76     36            -3.939          1.291
Fe–Fe  5.10–5.14     6             not determined
Fe–Fe  5.97–6.00     4             not determined
Fe–Fe  6.24–6.33     48            not determined
Fe–Fe  6.86–7.05     60            not determined
Fe–Fe  7.21–7.32     36            not determined
Fe–Fe  7.76–7.91     36            not determined
Fe–Fe  8.05–8.18     24            not determined
Fe–Fe  8.59–8.75     24            not determined
Fe–Fe  8.84–8.97     8             not determined
Fe–Fe  9.19–9.38     16            not determined
Fe–Fe  9.39–9.59     58            not determined
Fe–Fe  9.59–9.70     52            not determined
Fe–Fe  9.87–10.06    62            not determined
Fe–Fe  10.07–10.26   20            not determined
Fe–Fe  10.31–10.51   5             not determined
Fe–Fe  10.52–10.55   9             not determined
Fe–Fe  10.81–11.00   60            not determined
Fe–Fe  11.17–11.36   79            not determined
Fe–Fe  11.37–11.56   28            not determined
Fe–Fe  11.58–11.72   13            not determined
Fe–Fe  11.96–12.00   5             not determined
Fe–V   3.05–3.13     4             not determined
Fe–V   4.69–4.82     24            -0.782          1.513
Fe–V   6.04–6.07     2             not determined
Fe–V   6.42–6.45     6             not determined
Fe–V   6.92–7.11     34            not determined
Fe–V   7.12–7.13     2             not determined
Fe–V   7.34–7.43     6             not determined
Fe–V   7.80–7.94     24            not determined
Fe–V   8.18–8.26     12            not determined
Fe–V   8.63–8.82     12            not determined
Fe–V   9.04–9.06     2             not determined
Fe–V   9.30–9.50     16            not determined
Fe–V   9.53–9.72     17            not determined
Fe–V   9.74–9.82     9             not determined
Fe–V   9.98–10.15    54            not determined
Fe–V   10.32–10.36   6             not determined
Fe–V   10.60–10.65   12            not determined
Fe–V   10.91–11.10   24            not determined
Fe–V   11.19–11.38   40            not determined
Fe–V   11.39–11.58   14            not determined
Fe–V   11.61–11.81   15            not determined
Fe–V   11.81–11.82   3             not determined
V–V    3.58–3.65     12            4.490           3.948
V–V    6.24–6.31     12            not determined
V–V    7.21–7.26     12            not determined
V–V    9.52–9.62     24            not determined
V–V    10.79–10.90   12            not determined
V–V    11.37–11.53   4             not determined
V–V    11.71–11.76   4             not determined
in a few of the fitted runs a spin changed its size by about a third or more, which can distort the couplings




No Monte Carlo for polymorph S613, as the fit doesn't determine the couplings: it misses an order that is left out by over two fifths of the rms energy
range of the orders' energies, a spin, over k_B (K): 1.09e+03

The lowest order after its own relaxation in r²SCAN+U+D4, polymorph S613
state         atoms  volume (Å³ an atom)  space group  E (eV)        gap (eV)  moments (μB)
lowest order  34     19.429               P1           -99005.08704  0.0       S |m| 0.01 to 0.13 V +1.93,+1.88,+2.43,+1.87 Fe |m| 3.54 to 3.57



Our DFT code, the lowest of the runs with spin–orbit coupling, polymorph S613. Fully relativistic potentials give this energy a zero of its own.
  R²SCAN+U gives a shell that isn't half full too little orbital moment, in an f shell by several times, so its orbital and total
  moments here are unreliable
Magnetization: |M| = 0.7486 μB,  M = (-0.0056, -0.0066, +0.7485) μB
E sigma→0 (E₀):  -98933.750609 eV
--- Hubbard shell moments (per corrected site; Tr N in electrons; μ in μ_B) ---
  shell 0 (V): Tr N=3.4247  μ_S=(-0.0002, -0.0003, +2.2686)  μ_L=(+0.0065, -0.0027, -0.0327)  μ=(+0.0062, -0.0030, +2.2358)
  shell 1 (V): Tr N=3.4091  μ_S=(-0.0000, +0.0001, +2.2028)  μ_L=(-0.0020, +0.0014, -0.0238)  μ=(-0.0020, +0.0015, +2.1789)
  shell 2 (V): Tr N=3.6249  μ_S=(-0.0002, -0.0004, +2.9055)  μ_L=(-0.0015, +0.0035, -0.0307)  μ=(-0.0017, +0.0031, +2.8748)
  shell 3 (V): Tr N=3.4126  μ_S=(-0.0000, -0.0001, +2.1857)  μ_L=(-0.0005, -0.0000, -0.0236)  μ=(-0.0005, -0.0001, +2.1621)
  shell 4 (Fe): Tr N=6.2972  μ_S=(-0.0001, +0.0002, -3.6569)  μ_L=(-0.0074, +0.0090, -0.0597)  μ=(-0.0075, +0.0092, -3.7166)
  (the other shells' lines are left out)

On the structure relaxed in HSE06+D4, polymorph S613 (34 atoms, P1, 17.944 Å³ an atom). The gaps are between the points of a coarse k-mesh, and so are upper limits
method and order          E (eV)        gap (eV)  net moment (μB)  moments (μB)
HSE06+D4, lowest order    -98847.35166  0.0       1.0              S |m| 0.00 to 0.11 V +1.72,+1.75,+2.11,+1.76 Fe |m| 0.05 to 3.48
HSE06+D4, parallel spins  -98849.09062  0.0       39.67            S |m| 0.04 to 0.20 V +1.75,+1.74,+1.92,+1.74 Fe |m| 0.18 to 3.55
runs in which some moments turned over or changed size, to under a third, and which so ended in another state than they started in: the first row; the second row
runs in which an ion fell to a lower spin than it had in that relaxation, so that their energies don't compare spin orders: the first row; the second row

The lowest order's own cell after that relaxation, and its moments over 0.3 μB, polymorph S613
a =   3.4232  -0.0101   0.0462  (Å; length 3.424)
b =  -0.0001   6.2136   0.0455  (Å; length 6.214)
c =   1.0530   1.3474  28.7077  (Å; length 28.759)
element  fractional position   moment (μB)
V        0.9523 0.3303 0.8047  +1.73
V        0.7161 0.3291 0.1873  +1.71
V        0.4551 0.8366 0.8019  +2.17
V        0.2193 0.8325 0.1881  +1.71
Fe       0.9952 0.3565 0.6993  -3.46
Fe       0.6702 0.2993 0.2918  -3.48
Fe       0.0367 0.3855 0.5979  +3.44
Fe       0.1284 0.4374 0.3943  +3.44
Fe       0.0746 0.4091 0.4959  -3.45
Fe       0.4978 0.8561 0.7019  -3.42
Fe       0.1794 0.7983 0.2920  -3.49
Fe       0.5399 0.8834 0.5986  +3.44
Fe       0.6293 0.9370 0.3941  +3.44
Fe       0.5861 0.9087 0.4964  -3.44

Our DFT code, HSE06+D4, polymorph S613: the lowest order once more, with slower mixing, since none of the final hybrid runs ended in it. It is on the structure that r²SCAN+U+D4 relaxed, at 500 eV and on a 3×2×1 k-mesh
Crystal: 34 atoms, lattice volume = 660.597 Å³
Magnetization: 1.0000 μB (186.5000 up, 185.5000 down)
Absolute magnetization: 47.6339 μB (∫|ρ↑−ρ↓|, with the PAW one-centre terms)
E sigma→0 (E₀):  -98851.357005 eV
gap on that mesh (eV): 0.000
element  moment in r²SCAN+U (μB)  in HSE06 (μB)
V        +1.93                    +1.79
V        +1.88                    +1.77
V        +2.43                    +2.28
V        +1.87                    +1.77
Fe       -3.57                    -3.52
Fe       -3.56                    -3.53
Fe       +3.54                    +3.49
Fe       +3.55                    +3.50
Fe       -3.55                    -3.51
Fe       -3.57                    -3.51
Fe       -3.56                    -3.52
Fe       +3.55                    +3.49
Fe       +3.55                    +3.50
Fe       -3.54                    -3.50
this energy is below that of the earlier row "HSE06+D4, lowest order", so that run had converged to an excited state, and isn't the hybrid's ground state

Starting structure, polymorph S651, from a relaxation in r²SCAN+rVV10 that didn't meet its tolerances
atoms  volume (Å³ an atom)
34     17.904

Our DFT code, linear response in r²SCAN+U, polymorph S651, in a first state, with U in = Fe 4.0 eV, V 4.0 eV, cell repeated 2×1×1
Crystal: 68 atoms, lattice volume = 1217.503 Å³
V (atom 16 and its equivalents): n₀ = 3.6718, χ₀ = -0.6579 eV⁻¹, χ = -0.1506 eV⁻¹, U = 5.139 eV
V (atom 17 and its equivalents): n₀ = 3.4854, χ₀ = -0.3668 eV⁻¹, χ = -0.1395 eV⁻¹, U = 4.446 eV
V (atom 18 and its equivalents): n₀ = 3.4844, χ₀ = -0.3692 eV⁻¹, χ = -0.1413 eV⁻¹, U = 4.372 eV
V (atom 19 and its equivalents): n₀ = 3.6877, χ₀ = -0.5400 eV⁻¹, χ = -0.1422 eV⁻¹, U = 5.192 eV
Fe (atom 20 and its equivalents): n₀ = 6.2932, χ₀ = -0.1145 eV⁻¹, χ = -0.0781 eV⁻¹, U = 4.074 eV
Fe (atom 21 and its equivalents): n₀ = 6.2902, χ₀ = -0.1141 eV⁻¹, χ = -0.0775 eV⁻¹, U = 4.135 eV
Fe (atom 22 and its equivalents): n₀ = 6.2822, χ₀ = -0.1001 eV⁻¹, χ = -0.0715 eV⁻¹, U = 3.992 eV
Fe (atom 23 and its equivalents): n₀ = 6.2978, χ₀ = -0.1057 eV⁻¹, χ = -0.0741 eV⁻¹, U = 4.024 eV
(the other sites' lines are left out, though they count in each element's mean)

Our DFT code, linear response in r²SCAN+U, polymorph S651, in the lowest state of the search below, with U in = Fe 4.06 eV, V 4.79 eV, cell repeated 2×1×1
Crystal: 68 atoms, lattice volume = 1217.503 Å³
V (atom 16 and its equivalents): n₀ = 3.6884, χ₀ = -0.3292 eV⁻¹, χ = -0.1230 eV⁻¹, U = 5.097 eV
V (atom 17 and its equivalents): n₀ = 3.4588, χ₀ = -0.3373 eV⁻¹, χ = -0.1359 eV⁻¹, U = 4.394 eV
V (atom 18 and its equivalents): n₀ = 3.4580, χ₀ = -0.3430 eV⁻¹, χ = -0.1364 eV⁻¹, U = 4.418 eV
V (atom 19 and its equivalents): n₀ = 3.6892, χ₀ = -0.3101 eV⁻¹, χ = -0.1215 eV⁻¹, U = 5.005 eV
Fe (atom 20 and its equivalents): n₀ = 6.2922, χ₀ = -0.1138 eV⁻¹, χ = -0.0757 eV⁻¹, U = 4.418 eV
Fe (atom 21 and its equivalents): n₀ = 6.2905, χ₀ = -0.1139 eV⁻¹, χ = -0.0758 eV⁻¹, U = 4.406 eV
Fe (atom 22 and its equivalents): n₀ = 6.2806, χ₀ = -0.1005 eV⁻¹, χ = -0.0705 eV⁻¹, U = 4.233 eV
Fe (atom 23 and its equivalents): n₀ = 6.2930, χ₀ = -0.1047 eV⁻¹, χ = -0.0723 eV⁻¹, U = 4.270 eV
(the other sites' lines are left out, though they count in each element's mean)



Occupation-matrix control in r²SCAN+U, polymorph S651, V with 0 electrons: 1 of 1 starts converged (the shell has 1 high-spin filling), and the lowest 1 are listed. Heights are counted from the state that the search began with, which lies below them all
start           above lowest (eV an ion)  gap (eV)  moments (μB)
↑ none, ↓ none  0.0097                    0.00      S |m| 0.08 to 0.18 V |m| 1.86 to 2.34 Fe |m| 3.55 to 3.62

Occupation-matrix control in r²SCAN+U, polymorph S651, Fe with 6 electrons: 9 of 9 starts converged (the shell has 5 high-spin fillings), and the lowest 9 are listed
start                         above lowest (eV an ion)  gap (eV)  moments (μB)
↑ z2 xz yz x2-y2 xy, ↓ yz     0.0000                    0.00      S |m| 0.05 to 0.19 V |m| 1.98 to 2.36 Fe |m| 3.58 to 3.62
↑ z2 xz yz x2-y2 xy, ↓ xy     0.0002                    0.00      S |m| 0.05 to 0.19 V |m| 1.98 to 2.36 Fe |m| 3.58 to 3.62
↑ z2 xz yz x2-y2 xy, ↓ xz     0.0004                    0.00      S |m| 0.05 to 0.19 V |m| 1.98 to 2.36 Fe |m| 3.58 to 3.62
↑ z2 xz yz x2-y2 xy, ↓ z2     0.0021                    0.00      S |m| 0.04 to 0.19 V |m| 1.98 to 2.36 Fe |m| 3.58 to 3.62
↑ z2 xz yz, ↓ z2 xz yz        0.6505                    0.00      S |m| 0.01 to 0.17 V |m| 1.93 to 2.33 Fe |m| 0.05 to 3.54
↑ z2 xz yz xy, ↓ yz xy        0.7393                    0.00      S |m| 0.00 to 0.19 V |m| 1.97 to 2.33 Fe |m| 2.00 to 3.55
↑ z2 xz yz xy, ↓ xz yz        0.7488                    0.00      S |m| 0.01 to 0.19 V |m| 1.97 to 2.33 Fe |m| 2.03 to 3.57
↑ z2 xz yz x2-y2 xy, ↓ x2-y2  0.7504                    0.00      S |m| 0.10 to 0.19 V |m| 1.98 to 2.38 Fe |m| 3.58 to 3.62
↑ xz yz xy, ↓ xz yz xy        0.9413                    0.00      S |m| 0.00 to 0.20 V |m| 1.94 to 2.31 Fe |m| 0.00 to 0.02

U-ramping in r²SCAN+U, polymorph S651
share of U  E (eV)        gap (eV)
0           -99017.19232  0.0
0.1         -99014.38303  0.0
0.2         -99011.79035  0.0
0.4         -99007.13256  0.0
0.6         -99002.89626  0.0
0.8         -98999.00541  0.0
1           -98995.48144  0.0

The routes to the ground state at that U, polymorph S651. Each is named for its start, which the run is free to leave. The fillings tried have the nominal charge's count of electrons, or one within an electron of it. Where none of them beat the state that the search began with, an element's lowest filling is that state's
route                          E (eV)        gap (eV)  moments (μB)
lowest of all                  -98995.62287  0.0       S |m| 0.05 to 0.19 V +2.36,+1.98,+1.99,+2.36 Fe |m| 3.58 to 3.62
each element's lowest filling  -98995.62264  0.0       S |m| 0.05 to 0.19 V +2.36,+1.98,+1.99,+2.36 Fe |m| 3.58 to 3.62
Our code's search              -98995.62277  0.0       S |m| 0.05 to 0.19 V +2.00,+2.34,+2.34,+1.99 Fe |m| 3.56 to 3.62
U-ramping                      -98995.48144  0.0       S |m| 0.04 to 0.18 V +1.94,+2.36,+1.92,+1.95 Fe |m| 3.55 to 3.62

Unlike fillings after relaxation of the cell and atoms in r²SCAN+U+D4, polymorph S651. The spin orders are calculated on filling 1
state      atoms  volume (Å³ an atom)  space group  E (eV)        gap (eV)  moments (μB)
filling 1  34     19.699               P1           -99003.30954  0.0       S |m| 0.02 to 0.16 V +2.51,+2.05,+2.06,+2.51 Fe |m| 3.61 to 3.66
filling 2  34     19.72                P1           -99002.9158   0.0       S |m| 0.02 to 0.15 V +1.99,+2.06,+1.99,+2.50 Fe |m| 3.61 to 3.65
filling 3  34     19.045               P1           -98996.06477  0.0       S |m| 0.00 to 0.15 V +2.49,+2.01,+2.04,+2.47 Fe |m| 0.01 to 3.60

The same in HSE06+D4, polymorph S651
state      E (eV)        gap (eV)  moments (μB)
filling 1  -98846.86872  0.0       S |m| 0.00 to 0.19 V +2.37,+1.88,+1.87,+2.37 Fe |m| 0.08 to 3.63
filling 2  -98850.02775  0.0       S |m| 0.06 to 0.19 V +1.83,+1.85,+1.83,+2.31 Fe |m| 3.59 to 3.62
filling 3  -98840.26934  0.0       V +2.36,+1.83,+1.86,+2.34 Fe |m| 0.01 to 3.56

The primitive cell to which the supercells and wavevectors below refer, and its spins, polymorph S651
a =   3.6517  -0.0068   0.0186  (Å; length 3.652)
b =  -0.0119   6.3069   0.2327  (Å; length 6.311)
c =   0.2981   1.4225  29.1358  (Å; length 29.172)
element  fractional position   moment (μB)
V        0.5861 0.7714 0.8096  +2.51
V        0.1558 0.1407 0.1921  +2.05
V        0.0969 0.2435 0.8102  +2.06
V        0.6701 0.6692 0.1881  +2.51
Fe       0.6021 0.8110 0.7048  +3.65
Fe       0.1489 0.1259 0.2974  +3.62
Fe       0.6217 0.8683 0.6022  +3.66
Fe       0.1394 0.0953 0.3984  +3.64
Fe       0.1293 0.0749 0.5003  +3.64
Fe       0.1048 0.3203 0.7032  +3.61
Fe       0.6533 0.6185 0.2946  +3.64
Fe       0.1160 0.3691 0.6015  +3.65
Fe       0.6355 0.5962 0.3977  +3.66
Fe       0.6297 0.5736 0.5006  +3.65

Collinear spin orders in r²SCAN+U, polymorph S651: the lowest 14 of 35, each against parallel spins in its own supercell (rows of the matrix on the primitive cell)
supercell    spins           above parallel (meV a primitive cell)  gap (eV)
100/010/001  ududdduuddduud  -508.735                               0.00
100/010/001  uuuudduuddduud  -505.433                               0.00
100/010/001  uuuuuudduuuddu  -501.232                               0.00
100/010/001  ududuudduuuddu  -499.562                               0.00
100/010/001  ududduududuudu  -411.377                               0.00
100/010/001  ududduuddduudd  -384.439                               0.00
100/010/001  uuuuuuuuddduud  -361.777                               0.00
100/010/001  ududddduuudduu  -325.876                               0.00
100/010/001  uuuuddddduuuuu  -302.150                               0.00
100/010/001  udududddddduuu  -285.962                               0.00
100/010/001  udduuddududdud  -285.456                               0.00
100/010/001  uuuuuuudduudud  -267.133                               0.00
100/010/001  udududuuuddddu  -252.270                               0.00
100/010/001  uuuudddduddddu  -242.507                               0.00

The order that is called the lowest from here on, polymorph S651
ududdduuddduud in 100/010/001

Heisenberg fit, E = −Σ J s·s′ over pairs of unit spins within 11.75 Å, polymorph S651: 35 orders, rms energy 266.667 meV, rms miss of an order that is left out 22.786 meV
pair   distance (Å)  pairs a cell  J (meV)         error (meV)
Fe–Fe  2.94–3.00     6             -7.285          1.253
Fe–Fe  3.59–3.71     36            1.401           0.456
Fe–Fe  4.62–4.81     36            -4.257          0.336
Fe–Fe  5.13–5.16     6             -9.290          0.548
Fe–Fe  5.90–5.99     2             not determined
Fe–Fe  6.24–6.37     54            -0.594          0.401
Fe–Fe  6.85–7.04     39            not determined
Fe–Fe  7.05–7.24     14            not determined
Fe–Fe  7.26–7.34     37            not determined
Fe–Fe  7.76–7.92     28            not determined
Fe–Fe  7.96–8.15     33            not determined
Fe–Fe  8.16–8.22     11            not determined
Fe–Fe  8.50–8.63     6             not determined
Fe–Fe  8.71–8.90     7             not determined
Fe–Fe  8.91–9.11     8             not determined
Fe–Fe  9.12–9.29     13            not determined
Fe–Fe  9.37–9.57     11            not determined
Fe–Fe  9.58–9.77     95            not determined
Fe–Fe  9.78–9.97     12            not determined
Fe–Fe  9.99–10.19    61            not determined
Fe–Fe  10.19–10.39   22            not determined
Fe–Fe  10.41–10.56   21            not determined
Fe–Fe  10.63–10.81   4             not determined
Fe–Fe  10.84–11.03   58            not determined
Fe–Fe  11.14–11.33   27            not determined
Fe–Fe  11.34–11.54   41            not determined
Fe–Fe  11.54–11.73   22            not determined
Fe–Fe  11.74–11.74   1             not determined
Fe–V   3.05–3.12     4             0.956           1.558
Fe–V   4.61–4.81     17            -0.384          0.445
Fe–V   4.82–4.89     7             0.904           0.619
Fe–V   6.00–6.09     4             not determined
Fe–V   6.84–7.04     20            not determined
Fe–V   7.04–7.23     28            not determined
Fe–V   7.75–7.94     17            not determined
Fe–V   7.96–8.12     7             not determined
Fe–V   8.54–8.73     10            not determined
Fe–V   8.77–8.96     15            not determined
Fe–V   9.08–9.28     8             not determined
Fe–V   9.31–9.50     13            not determined
Fe–V   9.52–9.69     14            not determined
Fe–V   9.72–9.91     12            not determined
Fe–V   9.95–10.15    29            not determined
Fe–V   10.15–10.31   21            not determined
Fe–V   10.45–10.63   10            not determined
Fe–V   10.69–10.85   4             not determined
Fe–V   10.90–11.10   7             not determined
Fe–V   11.12–11.32   22            not determined
Fe–V   11.33–11.52   50            not determined
Fe–V   11.53–11.73   17            not determined
Fe–V   11.74–11.74   2             not determined
V–V    3.47–3.65     8             not determined
V–V    3.77–3.82     4             not determined
V–V    6.19–6.38     10            not determined
V–V    6.44–6.45     2             not determined
V–V    7.28–7.30     12            not determined
V–V    9.46–9.64     11            not determined
V–V    9.66–9.83     13            not determined
V–V    10.75–10.83   4             not determined
V–V    10.96–11.13   10            not determined
V–V    11.39–11.57   4             not determined
V–V    11.60–11.74   4             not determined




Classical Monte Carlo on the fitted couplings, without anisotropy, polymorph S651. Those that aren't determined keep the damped fit's own values. The order parameter m is the root of the spins' share in their strongest wavevector, and the other columns are the largest cell's. χ is from the net moment's mean square with nothing subtracted, so in a cell with a net moment it grows with the cell
T (K)  m, 896 spins  m, 1680 spins  m, 3584 spins  C (k_B a spin)  χ (μB/T a spin)  net moment / saturation  wavevector
20     0.792         0.841          0.786          1.00            15.2             0.185                    0 0 0.5
25.9   0.892         0.724          0.811          1.06            8.22             0.157                    0 0 0.5
34.3   0.851         0.834          0.738          1.04            7.89             0.178                    0 0 0.5
45.5   0.772         0.703          0.665          1.25            8.28             0.210                    0 0 0
56.3   0.720         0.711          0.803          1.44            10.2             0.260                    0 0 0
74.7   0.714         0.647          0.729          1.16            5.7              0.223                    0 0 0
92.4   0.634         0.594          0.600          1.47            1.99             0.143                    0 0 0
123    0.520         0.479          0.503          1.36            0.552            0.088                    0 0 0
152    0.419         0.411          0.379          1.38            0.133            0.047                    0 0 0
201    0.228         0.180          0.135          0.42            0.0121           0.015                    0.062 0 0

Peaks in that Monte Carlo, polymorph S651
spins  peak of m's variance (K)  maximum of smoothed C (K)  its height (k_B a spin)
896    50.66                     106                        1.52
1680   50.43                     92.4                       1.60
3584   65.3                      99.2                       1.56
peak of m's variance for 8 sets of couplings drawn from the fit's errors, each cooled through half as many temperatures, 896 spins (K): 26.59, 47.95, 18.28, 41.8, 45.3, 36.81, 32.24, 83.9
their standard deviation (K): 19.72
m at the lowest temperature (2 K), from the smallest cell to the largest: 0.871, 0.944, 0.933
the largest cell's strongest wavevector at the 38 temperatures below the peak: 0 0 0.5 at 29; 0 0 0 at 9
its highest m there: 0.965
changes of that wavevector where m > 0.7: 27.75–29.78 K, [0.0, 0.0, 0.5] to [0.0, 0.0, 0.0]; 29.78–34.31 K, [0.0, 0.0, 0.0] to [0.0, 0.0, 0.5]; 39.53–48.87 K, [0.0, 0.0, 0.5] to [0.0, 0.0, 0.0]
m stays large well above the peak of its variance, so that peak may lie below the temperature at which the order is lost

The lowest order after its own relaxation in r²SCAN+U+D4, polymorph S651
state         atoms  volume (Å³ an atom)  space group  E (eV)        gap (eV)  moments (μB)
lowest order  34     19.502               P1           -99003.87016  0.0       S |m| 0.00 to 0.15 V +2.48,-2.03,+2.00,-2.50 Fe |m| 3.55 to 3.60



Our DFT code, the lowest of the runs with spin–orbit coupling, polymorph S651. Fully relativistic potentials give this energy a zero of its own.
  R²SCAN+U gives a shell that isn't half full too little orbital moment, in an f shell by several times, so its orbital and total
  moments here are unreliable
Magnetization: |M| = 7.9907 μB,  M = (+0.0042, -7.9907, -0.0064) μB
E sigma→0 (E₀):  -98932.679846 eV
--- Hubbard shell moments (per corrected site; Tr N in electrons; μ in μ_B) ---
  shell 0 (V): Tr N=3.5838  μ_S=(+0.0001, +2.9288, +0.0001)  μ_L=(-0.0004, -0.0256, -0.0010)  μ=(-0.0003, +2.9032, -0.0009)
  shell 1 (V): Tr N=3.3934  μ_S=(+0.0003, -2.3959, -0.0002)  μ_L=(-0.0004, +0.0325, +0.0045)  μ=(-0.0000, -2.3633, +0.0042)
  shell 2 (V): Tr N=3.3965  μ_S=(+0.0001, +2.3701, -0.0005)  μ_L=(+0.0014, -0.0335, +0.0002)  μ=(+0.0014, +2.3366, -0.0003)
  shell 3 (V): Tr N=3.5689  μ_S=(-0.0001, -2.9633, +0.0001)  μ_L=(-0.0025, +0.0273, -0.0001)  μ=(-0.0026, -2.9360, -0.0000)
  shell 4 (Fe): Tr N=6.2898  μ_S=(-0.0001, -3.6671, +0.0002)  μ_L=(-0.0036, -0.0480, +0.0066)  μ=(-0.0037, -3.7150, +0.0068)
  (the other shells' lines are left out)



Starting structure, polymorph S693, from a relaxation in r²SCAN+rVV10 that didn't meet its tolerances
atoms  volume (Å³ an atom)
34     18.002

Our DFT code, linear response in r²SCAN+U, polymorph S693, in a first state, with U in = Fe 4.0 eV, V 4.0 eV, cell repeated 2×1×1
Crystal: 68 atoms, lattice volume = 1224.108 Å³
V (atom 16 and its equivalents): n₀ = 3.6868, χ₀ = -0.5609 eV⁻¹, χ = -0.1445 eV⁻¹, U = 5.146 eV
V (atom 17 and its equivalents): n₀ = 3.4941, χ₀ = -0.3598 eV⁻¹, χ = -0.1390 eV⁻¹, U = 4.414 eV
V (atom 18 and its equivalents): n₀ = 3.4886, χ₀ = -0.3654 eV⁻¹, χ = -0.1391 eV⁻¹, U = 4.453 eV
V (atom 19 and its equivalents): n₀ = 3.7047, χ₀ = -0.5110 eV⁻¹, χ = -0.1359 eV⁻¹, U = 5.400 eV
Fe (atom 20 and its equivalents): n₀ = 6.3027, χ₀ = -0.1178 eV⁻¹, χ = -0.0785 eV⁻¹, U = 4.236 eV
Fe (atom 21 and its equivalents): n₀ = 6.3047, χ₀ = -0.1244 eV⁻¹, χ = -0.0800 eV⁻¹, U = 4.459 eV
Fe (atom 22 and its equivalents): n₀ = 6.2933, χ₀ = -0.1054 eV⁻¹, χ = -0.0736 eV⁻¹, U = 4.091 eV
Fe (atom 23 and its equivalents): n₀ = 6.2899, χ₀ = -0.1067 eV⁻¹, χ = -0.0730 eV⁻¹, U = 4.324 eV
(the other sites' lines are left out, though they count in each element's mean)

Our DFT code, linear response in r²SCAN+U, polymorph S693, in the lowest state of the search below, with U in = Fe 4.19 eV, V 4.85 eV, cell repeated 2×1×1
Crystal: 68 atoms, lattice volume = 1224.108 Å³
The response gave no U.



Occupation-matrix control in r²SCAN+U, polymorph S693, V with 0 electrons: 1 of 1 starts converged (the shell has 1 high-spin filling), and the lowest 1 are listed
start           above lowest (eV an ion)  gap (eV)  moments (μB)
↑ none, ↓ none  0.0000                    0.00      S |m| 0.09 to 0.17 V |m| 1.87 to 2.31 Fe |m| 3.51 to 3.60

Occupation-matrix control in r²SCAN+U, polymorph S693, Fe with 6 electrons: 9 of 9 starts converged (the shell has 5 high-spin fillings), and the lowest 9 are listed. Heights are counted from the state that the search began with, which lies below them all
start                         above lowest (eV an ion)  gap (eV)  moments (μB)
↑ z2 xz yz x2-y2 xy, ↓ xy     0.0073                    0.00      S |m| 0.04 to 0.21 V |m| 1.96 to 2.34 Fe |m| 3.52 to 3.61
↑ z2 xz yz x2-y2 xy, ↓ x2-y2  0.0080                    0.00      S |m| 0.04 to 0.21 V |m| 1.96 to 2.34 Fe |m| 3.52 to 3.61
↑ z2 xz yz x2-y2 xy, ↓ xz     0.0086                    0.00      S |m| 0.04 to 0.21 V |m| 1.96 to 2.34 Fe |m| 3.52 to 3.61
↑ z2 xz yz x2-y2 xy, ↓ yz     0.0087                    0.00      S |m| 0.04 to 0.21 V |m| 1.96 to 2.34 Fe |m| 3.52 to 3.61
↑ z2 xz yz x2-y2 xy, ↓ z2     0.0105                    0.00      S |m| 0.03 to 0.22 V |m| 1.97 to 2.34 Fe |m| 3.52 to 3.60
↑ z2 xz yz xy, ↓ yz xy        0.9298                    0.00      S |m| 0.05 to 0.22 V |m| 1.93 to 2.33 Fe |m| 1.98 to 2.12
↑ z2 xz yz xy, ↓ xz xy        0.9368                    0.00      S |m| 0.08 to 0.22 V |m| 1.93 to 2.32 Fe |m| 1.95 to 2.22
↑ z2 xz xy, ↓ z2 xz xy        0.9466                    0.00      S |m| 0.00 to 0.22 V |m| 1.92 to 2.29 Fe |m| 0.00 to 0.02
↑ xz yz xy, ↓ xz yz xy        0.9501                    0.00      S |m| 0.00 to 0.23 V |m| 1.93 to 2.30 Fe |m| 0.00 to 0.03
